# Phonons of TlHg3 in DFT: Na4Tl2Zn12Ag3Hg3Au36

Calculated with VASP (r²SCAN+rVV10) and phonopy.

## The displacements

| Run | Atom | Displacement (Å) | Energy above the undisplaced cell (meV) | Restoring force over displacement (eV/Å²) | Electronic steps |
| --- | --- | --- | --- | --- | --- |
| 1 | Tl 1 | 0.0179 0.0089 0.0000 | 0.35 | 1.675 | 11 |
| 2 | Hg 10 | 0.0179 0.0089 0.0000 | 0.23 | 1.132 | 11 |
| 3 | Hg 10 | 0.0000 −0.0179 0.0089 | 0.35 | 1.624 | 11 |
| 4 | Hg 10 | 0.0089 0.0000 −0.0179 | 0.30 | 1.501 | 11 |
| 5 | Tl 1 | −0.0179 −0.0089 0.0000 | 0.34 | 1.675 | 11 |
| 6 | Hg 10 | −0.0179 −0.0089 0.0000 | 0.24 | 1.116 | 11 |
| 7 | Hg 10 | 0.0000 0.0179 −0.0089 | 0.33 | 1.642 | 11 |
| 8 | Hg 10 | −0.0089 0.0000 0.0179 | 0.32 | 1.479 | 11 |

## The run that the report quotes

```
DAV:   5    -0.178930473169E+04    0.60897E-03   -0.18483E-03 14600   0.139E-01    0.127E-01
DAV:   6    -0.178930457785E+04    0.15385E-03   -0.71912E-04 15640   0.777E-02    0.313E-02
DAV:   7    -0.178930459687E+04   -0.19026E-04   -0.58740E-05 16936   0.265E-02    0.156E-02
DAV:   8    -0.178930461253E+04   -0.15656E-04   -0.25303E-06  7544   0.801E-03    0.528E-03
DAV:   9    -0.178930461977E+04   -0.72365E-05   -0.60995E-07  6144   0.583E-03    0.137E-03
DAV:  10    -0.178930462105E+04   -0.12830E-05   -0.36381E-07  6048   0.419E-03    0.565E-04
DAV:  11    -0.178930462038E+04    0.66770E-06   -0.22329E-07  6024   0.355E-03
   1 F= -.17893046E+04 E0= -.17892801E+04  d E =-.490387E-01
```

```
  FREE ENERGIE OF THE ION-ELECTRON SYSTEM (eV)
  ---------------------------------------------------
  free  energy   TOTEN  =     -1789.30462038 eV

  energy  without entropy=    -1789.25558170  energy(sigma->0) =    -1789.28010104
 POSITION                                       TOTAL-FORCE (eV/Angst)
 -----------------------------------------------------------------------------------
      4.72590     -7.08885     -2.36295        -0.001784      0.002881      0.002855
      9.45180      2.36295     -7.08885         0.000368     -0.000391      0.000837
      4.72590     -2.36295     -7.08885        -0.002117      0.003212     -0.002451
      4.72590     -2.36295     -2.36295        -0.000627      0.001333      0.000381
      9.45180     -2.36295     -2.36295         0.000310     -0.000922      0.000191
      4.72590     -7.08885      2.36295        -0.001730     -0.000090     -0.000209
      9.45180      2.36295     -2.36295        -0.002666      0.001964      0.003788
      4.72590     -2.36295      2.36295        -0.000220      0.000207     -0.000386
      9.45180     -2.36295      2.36295        -0.002615      0.002240     -0.004643
      7.08885     -7.08885     -4.72590         0.008548      0.010962     -0.000004
      7.08885      2.36295      0.00000         0.009053      0.008301     -0.000314
      2.36295     -2.36295      0.00000         0.002370     -0.003693     -0.000368
      7.08885     -2.36295     -4.72590        -0.001243      0.000218     -0.000634
     11.81475     -2.36295     -4.72590         0.001509     -0.004793      0.000771
      7.08885      2.36295     -4.72590        -0.000427      0.000296     -0.000798
     11.81475      2.36295     -4.72590        -0.000111     -0.000406     -0.000564
      7.08885     -2.36295     -0.00000         0.000969     -0.000356      0.000211
      2.36295     -7.08885      0.00000         0.000314      0.000110      0.001459
      7.08885      0.00000     -7.08885         0.004566     -0.001578      0.007579
     11.81475      0.00000     -7.08885        -0.000519      0.000845      0.000269
      2.36295     -4.72590      2.36295         0.000322     -0.001290     -0.000011
      7.08885     -4.72590     -2.36295        -0.000432     -0.000651     -0.000971
     11.81475     -4.72590     -2.36295         0.004340     -0.001202     -0.007166
      7.08885      0.00000     -2.36295        -0.000081      0.000102      0.001000
      2.36295     -4.72590     -2.36295        -0.000054      0.000191     -0.000257
      7.08885     -4.72590      2.36295         0.005711     -0.000559      0.006131
      2.36295     -0.00000     -2.36295         0.006673     -0.001647     -0.006709
      0.01789      0.00894      0.00000        -0.029985     -0.014961     -0.000117
      4.72590     -0.00000     -0.00000         0.000281     -0.000410     -0.000195
      9.45180     -0.00000      0.00000         0.000261      0.000723      0.000383
      4.72590     -4.72590     -4.72590        -0.000228      0.000620      0.000034
      9.45180     -4.72590     -4.72590         0.000356     -0.000766     -0.000654
      4.72590     -0.00000     -4.72590        -0.000695      0.000085      0.000059
      9.45180     -0.00000     -4.72590        -0.000061     -0.000058      0.000156
      4.72590     -4.72590     -0.00000        -0.000057     -0.000121      0.000179
      9.45180     -4.72590      0.00000        -0.000298     -0.000397      0.000170
 -----------------------------------------------------------------------------------
    total drift:                                0.000551      0.000168      0.000303
```

## Frequencies at the wave vectors that the supercell holds, in THz

(0.333, 0.333, −0.333): 0.42 0.42 0.63 0.63 0.94 1.02 1.11 1.11 1.75 2.04 2.17 2.17

(0.111, −0.222, −0.444): 0.45 0.60 0.74 0.80 0.93 1.08 1.47 1.50 1.65 1.74 1.97 2.03
